# A search for the first reaction for S1: ZnSb12O19

Its self-consistent runs, the preliminary ones and those for corrections included. Energies and band edges depend on the program, functional, cutoff and k-points. VASP's pressures are less well converged than its energies
| Program | Functional | Cutoff (eV) | Cell | Å³/atom | k-points | Energy (eV) | Pressure (GPa) | Largest force (eV/Å) |
| --- | --- | --- | --- | --- | --- | --- | --- | --- |
| VASP | r2scan+rvv10 (spin) | 500 | Sb8O12 | 16.799 | 8 | −300.57748 |  | 0.0782 |
| VASP | r2scan+rvv10 | 600 | Sb8O12 | 16.340 | 6 | −300.61836 | 0.065 | 0.0147 |
| VASP | r2scan+rvv10 | 600 | Sb8O12 | 16.340 | 18 | −300.62716 | 0.037 | 0.0147 |
| VASP | r2scan+rvv10 (spin) | 500 | Zn4Sb8O16 | 15.572 | 6 | −371.18231 |  | 0.1352 |
| VASP | r2scan+rvv10 | 600 | Zn4Sb8O16 | 15.247 | 5 | −371.21574 | −0.005 | 0.0056 |
| VASP | r2scan+rvv10 | 600 | Zn4Sb8O16 | 15.247 | 12 | −371.22190 | 0.154 | 0.0061 |
| VASP | r2scan+rvv10 (spin) | 500 | Sb8O12 | 18.829 | 3 | −300.31482 |  | 0.0093 |
| VASP | r2scan+rvv10 | 600 | Sb8O12 | 17.194 | 3 | −300.48117 | −0.010 | 0.0025 |
| VASP | r2scan+rvv10 | 600 | Sb8O12 | 17.194 | 8 | −300.53148 | −0.084 | 0.0152 |
| VASP | r2scan+rvv10 (spin) | 500 | Al10O16 | 9.125 | 8 | −240.58110 |  | 0.3450 |
| VASP | r2scan+rvv10 (spin) | 600 | Al10O16 | 9.067 | 8 | −240.60409 | 0.070 | 0.0062 |
| VASP | r2scan+rvv10 | 500 | Al10O16 | 9.067 | 10 | −240.20854 |  | 0.4591 |
| VASP | r2scan+rvv10 (spin) | 500 | Al10O16 | 9.067 | 10 | −240.61187 |  | 0.0062 |
| VASP | r2scan+rvv10 (spin) | 500 | Al10O16 | 9.067 | 10 | −240.59540 |  | 0.0713 |
| VASP | r2scan+rvv10 (spin) | 500 | Al10O16 | 9.067 | 18 | −240.59589 |  | 0.0715 |
| VASP | r2scan+rvv10 (spin) | 600 | Al10O16 | 9.067 | 24 | −240.60616 | 0.078 | 0.0064 |
| VASP | r2scan+rvv10 (spin) | 500 | Al4O6 | 8.514 | 13 | −95.09788 |  | 0.0292 |
| VASP | r2scan+rvv10 | 600 | Al4O6 | 8.441 | 10 | −95.10422 | 0.030 | 0.0027 |
| VASP | r2scan+rvv10 | 600 | Al4O6 | 8.441 | 32 | −95.10554 | 0.064 | 0.0028 |
| VASP | r2scan+rvv10 (spin) | 500 | Al4O6 | 9.364 | 20 | −94.79500 |  | 0.0631 |
| VASP | r2scan+rvv10 | 600 | Al4O6 | 9.300 | 13 | −94.79479 | 0.026 | 0.0050 |
| VASP | r2scan+rvv10 | 600 | Al4O6 | 9.300 | 69 | −94.79678 | 0.013 | 0.0050 |
| VASP | r2scan+rvv10 (spin) | 500 | Al16O24 | 8.998 | 8 | −379.15759 |  | 0.0680 |
| VASP | r2scan+rvv10 | 600 | Al16O24 | 8.921 | 6 | −379.18509 | −0.019 | 0.0153 |
| VASP | r2scan+rvv10 | 600 | Al16O24 | 8.921 | 18 | −379.18873 | 0.033 | 0.0154 |
| VASP | r2scan+rvv10 (spin) | 500 | Al8Sb4O18 | 11.692 | 9 | −340.72718 |  | 0.0724 |
| VASP | r2scan+rvv10 | 600 | Al8Sb4O18 | 11.584 | 6 | −340.72229 | 0.041 | 0.0257 |
| VASP | r2scan+rvv10 | 600 | Al8Sb4O18 | 11.584 | 16 | −340.73064 | 0.049 | 0.0220 |
| VASP | r2scan+rvv10 (spin) | 500 | Al4Zn2O8 | 9.410 | 8 | −131.18858 |  | 0.1236 |
| VASP | r2scan+rvv10 | 600 | Al4Zn2O8 | 9.356 | 4 | −131.17657 | 0.178 | 0.0061 |
| VASP | r2scan+rvv10 | 600 | Al4Zn2O8 | 9.356 | 16 | −131.18080 | 0.025 | 0.0054 |
| VASP | r2scan+rvv10 (spin) | 500 | Sb2Al2O6 | 14.044 | 8 | −122.73187 |  | 0.0675 |
| VASP | r2scan+rvv10 | 600 | Sb2Al2O6 | 13.909 | 5 | −122.74441 | 0.013 | 0.0249 |
| VASP | r2scan+rvv10 | 600 | Sb2Al2O6 | 13.909 | 35 | −122.74478 | −0.048 | 0.0218 |
